# A search for the easiest sulfiding for S1: Na5SbO

Its self-consistent runs, the preliminary ones and those for corrections included. Energies and band edges depend on the cutoff and k-points, and different programs and functionals share no zero
| Program | Functional | Cutoff (eV) | Cell | Å³/atom | k-points | Energy (eV) | Pressure (GPa) | Largest force (eV/Å) |
| --- | --- | --- | --- | --- | --- | --- | --- | --- |
| VASP | r2scan+rvv10 (spin) | 500 | Na2O1 | 13.767 | 10 | −16.54426 |  | 0.0000 |
| VASP | r2scan+rvv10 | 600 | Na2O1 | 13.576 | 8 | −16.54384 | −0.017 | 0.0000 |
| VASP | r2scan+rvv10 | 600 | Na2O1 | 13.576 | 29 | −16.54560 | 0.182 | 0.0000 |
| VASP | r2scan+rvv10 (spin) | 500 | Na6Sb2 | 29.037 | 8 | −74.83797 |  | 0.0082 |
| VASP | r2scan+rvv10 | 600 | Na6Sb2 | 28.621 | 8 | −74.84771 | −0.001 | 0.0019 |
| VASP | r2scan+rvv10 | 600 | Na6Sb2 | 28.621 | 21 | −74.87872 | 0.055 | 0.0013 |
| VASP | r2scan+rvv10 | 600 | S1H2 | 650.000 | 1 | −14.82476 | −0.001 | 0.0001 |
| VASP | r2scan+rvv10 | 600 | S1H2 | 650.000 | 1 | −14.82476 | −0.001 | 0.0002 |
| VASP | r2scan+rvv10 | 600 | O1H2 | 650.000 | 1 | −15.06425 | −0.002 | 0.0013 |
| VASP | r2scan+rvv10 | 600 | O1H2 | 650.000 | 1 | −15.06427 | −0.002 | 0.0012 |
| VASP | r2scan+rvv10 (spin) | 500 | Na2S1 | 22.973 | 8 | −18.23561 |  | 0.0000 |
| VASP | r2scan+rvv10 | 600 | Na2S1 | 22.516 | 8 | −18.23830 | 0.044 | 0.0000 |
| VASP | r2scan+rvv10 | 600 | Na2S1 | 22.516 | 20 | −18.24119 | 0.156 | 0.0000 |
